# A shear to the peak of the stress for F3-1: Hf8GaMo4

Its self-consistent runs, the preliminary ones and those for corrections included. Energies and band edges depend on the cutoff and k-points, and different programs and functionals share no zero
| Program | Functional | Cutoff (eV) | Cell | Å³/atom | k-points | Energy (eV) | Pressure (GPa) | Largest force (eV/Å) |
| --- | --- | --- | --- | --- | --- | --- | --- | --- |
| Our DFT code | r2scan+rvv10 | 500 | Hf8Mo4Ga1 | 19.245 | 47 | −149497.60144 | 0.010 | 0.0090 |
| Our DFT code | r2scan+rvv10 | 500 | Hf8Mo4Ga1 | 19.245 | 113 | −149497.59761 | 0.042 | 0.0199 |
| Our DFT code | r2scan+rvv10 | 500 | Hf8Mo4Ga1 | 19.245 | 163 | −149497.59828 | 0.008 | 0.0005 |
| Our DFT code | r2scan+rvv10 | 500 | Hf8Mo4Ga1 | 19.437 | 163 | −149497.57971 | −1.468 | 0.0017 |
| Our DFT code | r2scan+rvv10 | 500 | Hf8Mo4Ga1 | 19.437 | 163 | −149497.58356 | −1.401 | 0.0007 |
| Our DFT code | r2scan+rvv10 | 500 | Hf8Mo4Ga1 | 19.437 | 163 | −149497.57972 | −1.435 | 0.0006 |
| Our DFT code | r2scan+rvv10 | 500 | Hf8Mo4Ga1 | 19.245 | 163 | −149497.60169 | −0.045 | 0.0008 |
| Our DFT code | r2scan+rvv10 | 500 | Hf8Mo4Ga1 | 19.245 | 163 | −149497.59576 | 0.058 | 0.0008 |
| Our DFT code | r2scan+rvv10 | 500 | Hf8Mo4Ga1 | 19.237 | 163 | −149497.60255 | 0.009 | 0.0008 |
| Our DFT code | r2scan+rvv10 | 500 | Hf8Mo4Ga1 | 19.238 | 163 | −149497.60258 | −0.002 | 0.0007 |
| Our DFT code | r2scan+rvv10 | 500 | Hf8Mo4Ga1 | 19.238 | 163 | −149497.60258 | 0.001 | 0.0025 |
| Our DFT code | r2scan+rvv10 | 500 | Hf8Mo4Ga1 | 19.218 | 163 | −149497.49979 | 0.244 | 0.0011 |
| Our DFT code | r2scan+rvv10 | 500 | Hf8Mo4Ga1 | 19.241 | 163 | −149497.53380 | 0.001 | 0.0010 |
| Our DFT code | r2scan+rvv10 | 500 | Hf8Mo4Ga1 | 19.242 | 163 | −149497.53597 | 0.019 | 0.0013 |
| Our DFT code | r2scan+rvv10 | 500 | Hf8Mo4Ga1 | 19.244 | 163 | −149497.53598 | −0.000 | 0.0021 |
| Our DFT code | r2scan+rvv10 | 500 | Hf8Mo4Ga1 | 19.252 | 163 | −149497.27883 | 0.277 | 0.0011 |
| Our DFT code | r2scan+rvv10 | 500 | Hf8Mo4Ga1 | 19.286 | 163 | −149497.28136 | 0.036 | 0.0022 |
| Our DFT code | r2scan+rvv10 | 500 | Hf8Mo4Ga1 | 19.291 | 163 | −149497.28142 | 0.001 | 0.0016 |
| Our DFT code | r2scan+rvv10 | 500 | Hf8Mo4Ga1 | 19.339 | 163 | −149496.85487 | 0.198 | 0.0048 |
| Our DFT code | r2scan+rvv10 | 500 | Hf8Mo4Ga1 | 19.369 | 163 | −149496.85408 | −0.008 | 0.0105 |
| Our DFT code | r2scan+rvv10 | 500 | Hf8Mo4Ga1 | 19.448 | 163 | −149496.29485 | 0.092 | 0.0069 |
| Our DFT code | r2scan+rvv10 | 500 | Hf8Mo4Ga1 | 19.464 | 163 | −149496.30507 | −0.092 | 0.0045 |
| Our DFT code | r2scan+rvv10 | 500 | Hf8Mo4Ga1 | 19.457 | 163 | −149496.33201 | −0.284 | 0.0029 |
| Our DFT code | r2scan+rvv10 | 500 | Hf8Mo4Ga1 | 19.438 | 163 | −149496.35272 | −0.355 | 0.0039 |
| Our DFT code | r2scan+rvv10 | 500 | Hf8Mo4Ga1 | 19.416 | 163 | −149496.36173 | −0.181 | 0.0080 |
| Our DFT code | r2scan+rvv10 | 500 | Hf8Mo4Ga1 | 19.390 | 163 | −149496.36473 | −0.007 | 0.0034 |
| Our DFT code | r2scan+rvv10 | 500 | Hf8Mo4Ga1 | 19.408 | 163 | −149495.79806 | 0.388 | 0.0032 |
| Our DFT code | r2scan+rvv10 | 500 | Hf8Mo4Ga1 | 19.452 | 163 | −149495.80509 | 0.247 | 0.0059 |
| Our DFT code | r2scan+rvv10 | 500 | Hf8Mo4Ga1 | 19.491 | 163 | −149495.80297 | −0.019 | 0.0039 |
| Our DFT code | r2scan+rvv10 | 500 | Hf8Mo4Ga1 | 19.593 | 163 | −149495.13103 | 0.247 | 0.0091 |
| Our DFT code | r2scan+rvv10 | 500 | Hf8Mo4Ga1 | 19.651 | 163 | −149495.44068 | 0.270 | 0.0042 |
| Our DFT code | r2scan+rvv10 | 500 | Hf8Mo4Ga1 | 19.707 | 163 | −149495.75273 | −0.581 | 0.0112 |
| Our DFT code | r2scan+rvv10 | 500 | Hf8Mo4Ga1 | 19.701 | 163 | −149496.09880 | −1.146 | 0.0087 |
| Our DFT code | r2scan+rvv10 | 500 | Hf8Mo4Ga1 | 19.610 | 163 | −149496.30903 | −0.925 | 0.0021 |
| Our DFT code | r2scan+rvv10 | 500 | Hf8Mo4Ga1 | 19.488 | 163 | −149496.38559 | −0.309 | 0.0090 |
| Our DFT code | r2scan+rvv10 | 500 | Hf8Mo4Ga1 | 19.458 | 163 | −149496.38309 | −0.123 | 0.0087 |
| Our DFT code | r2scan+rvv10 | 500 | Hf8Mo4Ga1 | 19.442 | 163 | −149496.38028 | −0.012 | 0.0017 |
| Our DFT code | r2scan+rvv10 | 500 | Hf8Mo4Ga1 | 19.440 | 163 | −149496.10026 | −0.041 | 0.0034 |
| Our DFT code | r2scan+rvv10 | 500 | Hf8Mo4Ga1 | 19.435 | 163 | −149496.10104 | 0.000 | 0.0020 |
| Our DFT code | r2scan+rvv10 | 500 | Hf8Mo4Ga1 | 19.542 | 163 | −149495.47712 | 0.040 | 0.0076 |
| Our DFT code | r2scan+rvv10 | 500 | Hf8Mo4Ga1 | 19.555 | 163 | −149495.47649 | −0.059 | 0.0111 |
| Our DFT code | r2scan+rvv10 | 500 | Hf8Mo4Ga1 | 19.551 | 163 | −149495.47653 | −0.035 | 0.0100 |
| Our DFT code | r2scan+rvv10 | 500 | Hf8Mo4Ga1 | 19.521 | 163 | −149495.64248 | −0.036 | 0.0036 |
| Our DFT code | r2scan+rvv10 | 500 | Hf8Mo4Ga1 | 19.580 | 163 | −149495.42806 | 0.780 | 0.0054 |
| Our DFT code | r2scan+rvv10 | 500 | Hf8Mo4Ga1 | 19.579 | 163 | −149495.82212 | 0.119 | 0.0054 |
| Our DFT code | r2scan+rvv10 | 500 | Hf8Mo4Ga1 | 19.550 | 163 | −149496.18874 | −0.308 | 0.0025 |
| Our DFT code | r2scan+rvv10 | 500 | Hf8Mo4Ga1 | 19.483 | 163 | −149496.44572 | −0.302 | 0.0097 |
| Our DFT code | r2scan+rvv10 | 500 | Hf8Mo4Ga1 | 19.431 | 163 | −149496.50968 | −0.115 | 0.0110 |
| Our DFT code | r2scan+rvv10 | 500 | Hf8Mo4Ga1 | 19.442 | 163 | −149496.50545 | −0.165 | 0.0065 |
| Our DFT code | r2scan+rvv10 | 500 | Hf8Mo4Ga1 | 19.439 | 163 | −149496.50234 | −0.119 | 0.0036 |
| Our DFT code | r2scan+rvv10 | 500 | Hf8Mo4Ga1 | 19.428 | 163 | −149496.50127 | −0.041 | 0.0079 |
| Our DFT code | r2scan+rvv10 | 500 | Hf8Mo4Ga1 | 19.422 | 163 | −149496.50212 | 0.001 | 0.0099 |
